# A search for the first reaction for S7: PoGeO3

Its self-consistent runs, the preliminary ones and those for corrections included. Energies and band edges depend on the cutoff and k-points, and different programs and functionals share no zero. More runs aren't shown, and the results use them
| Program | Functional | Cutoff (eV) | Cell | Å³/atom | k-points | Energy (eV) | Pressure (GPa) | Largest force (eV/Å) |
| --- | --- | --- | --- | --- | --- | --- | --- | --- |
| VASP | r2scan+rvv10 (spin) | 500 | Ge2O4 | 9.317 | 24 | −61.27382 |  | 0.2154 |
| VASP | r2scan+rvv10 | 600 | Ge2O4 | 9.285 | 16 | −61.29690 | −0.192 | 0.0018 |
| VASP | r2scan+rvv10 | 600 | Ge2O4 | 9.285 | 72 | −61.30058 | 0.066 | 0.0069 |
| VASP | r2scan+rvv10 | 600 | O1H2 | 650.000 | 1 | −15.06425 | −0.002 | 0.0013 |
| VASP | r2scan+rvv10 | 600 | O1H2 | 650.000 | 1 | −15.06427 | −0.002 | 0.0012 |
| VASP | r2scan+rvv10 (spin) | 500 | H24O12 | 7.553 | 6 | −189.25167 |  | 0.1471 |
| VASP | r2scan+rvv10 | 600 | H24O12 | 7.623 | 6 | −189.36404 | 0.038 | 0.0118 |
| VASP | r2scan+rvv10 | 600 | H24O12 | 7.623 | 16 | −189.36341 | −0.243 | 0.0126 |
| VASP | r2scan+rvv10 (spin) | 500 | H24O12 | 7.799 | 6 | −189.14530 |  | 0.1302 |
| VASP | r2scan+rvv10 | 600 | H24O12 | 7.701 | 6 | −189.29031 | 0.011 | 0.0062 |
| VASP | r2scan+rvv10 | 600 | H24O12 | 7.701 | 18 | −189.29003 | −0.193 | 0.0065 |
| VASP | r2scan+rvv10 (spin) | 500 | H8O4 | 6.227 | 12 | −63.04217 |  | 0.1829 |
| VASP | r2scan+rvv10 | 600 | H8O4 | 6.064 | 12 | −63.09340 | 0.126 | 0.0226 |
| VASP | r2scan+rvv10 | 600 | H8O4 | 6.064 | 40 | −63.09294 | −0.169 | 0.0225 |
| VASP | r2scan+rvv10 (spin) | 500 | Ge7H18O23 | 9.907 | 7 | −352.57712 |  | 0.3586 |
| VASP | r2scan+rvv10 | 600 | Ge7H18O23 | 9.654 | 6 | −353.13611 | −0.048 | 0.2428 |
| VASP | r2scan+rvv10 | 600 | Ge7H18O23 | 9.615 | 6 | −353.14968 | −0.112 | 0.0198 |
| VASP | r2scan+rvv10 | 600 | Ge7H18O23 | 9.615 | 26 | −353.15085 | 0.002 | 0.0190 |
| VASP | r2scan+rvv10 (spin) | 500 | Ge6Po6O18 | 16.573 | 6 | −574.98982 |  | 0.5389 |
| VASP | r2scan+rvv10 | 600 | Ge6Po6O18 | 17.202 | 4 | −575.41577 | −0.028 | 0.0112 |
| VASP | r2scan+rvv10 | 600 | Ge6Po6O18 | 17.202 | 12 | −575.40616 | −0.108 | 0.0125 |
| VASP | r2scan+rvv10 (spin) | 500 | Ge12Po12O36 | 16.513 | 4 | −1132.31836 |  | 2.4779 |
| VASP | r2scan+rvv10 (spin) | 600 | Ge12Po12O36 | 15.802 | 6 | −1144.65472 | 0.323 | 0.2645 |
| VASP | r2scan+rvv10 (spin) | 600 | Ge12Po12O36 | 16.744 | 6 | −1146.08851 | −0.693 | 0.6758 |
| VASP | r2scan+rvv10 (spin) | 600 | Ge12Po12O36 | 16.526 | 4 | −1146.28092 | 0.057 | 0.0366 |
| VASP | r2scan+rvv10 | 600 | Ge12Po12O36 | 16.526 | 10 | −1146.27799 | 0.005 | 0.0363 |
